# Phonons of S492 in DFT: V2CrGeF20

Calculated with VASP (r²SCAN+rVV10) and phonopy.

## The displacements

| Run | Atom | Displacement (Å) | Energy above the undisplaced cell (meV) | Restoring force over displacement (eV/Å²) | Electronic steps |
| --- | --- | --- | --- | --- | --- |
| 1 | F 1 | 0.0003 −0.0200 0.0000 | 1.74 | 6.836 | 20 |
| 2 | F 1 | 0.0175 0.0096 0.0000 | 2.14 | 11.046 | 19 |
| 3 | F 1 | −0.0003 −0.0032 0.0197 | 2.57 | 11.024 | 20 |
| 4 | F 9 | 0.0003 −0.0200 0.0000 | 1.59 | 8.035 | 19 |
| 5 | F 9 | 0.0175 0.0096 0.0000 | 1.31 | 6.504 | 20 |
| 6 | F 9 | −0.0003 −0.0032 0.0197 | 1.66 | 9.834 | 20 |
| 7 | F 17 | 0.0003 −0.0200 0.0000 | 4.45 | 24.288 | 20 |
| 8 | F 17 | 0.0175 0.0096 0.0000 | 3.69 | 17.534 | 20 |
| 9 | F 17 | −0.0003 −0.0032 0.0197 | 2.16 | 10.965 | 20 |
| 10 | F 25 | 0.0003 −0.0200 0.0000 | 3.90 | 20.087 | 21 |
| 11 | F 25 | 0.0175 0.0096 0.0000 | 0.87 | 4.182 | 22 |
| 12 | F 25 | −0.0003 −0.0032 0.0197 | 1.41 | 7.623 | 20 |
| 13 | F 33 | 0.0003 −0.0200 0.0000 | 1.82 | 9.576 | 20 |
| 14 | F 33 | 0.0175 0.0096 0.0000 | 4.70 | 23.196 | 21 |
| 15 | F 33 | −0.0003 −0.0032 0.0197 | 1.07 | 5.102 | 20 |
| 16 | F 41 | 0.0003 −0.0200 0.0000 | 0.81 | 4.572 | 20 |
| 17 | F 41 | 0.0175 0.0096 0.0000 | 1.20 | 6.185 | 20 |
| 18 | F 41 | −0.0003 −0.0032 0.0197 | 4.63 | 24.106 | 20 |
| 19 | F 49 | 0.0003 −0.0200 0.0000 | 3.57 | 18.315 | 22 |
| 20 | F 49 | 0.0175 0.0096 0.0000 | 0.76 | 3.561 | 20 |
| 21 | F 49 | −0.0003 −0.0032 0.0197 | 3.34 | 14.269 | 19 |
| 22 | F 57 | 0.0003 −0.0200 0.0000 | 1.11 | 4.058 | 19 |
| 23 | F 57 | 0.0175 0.0096 0.0000 | 1.33 | 7.803 | 22 |
| 24 | F 57 | −0.0003 −0.0032 0.0197 | 4.35 | 22.273 | 19 |
| 25 | F 65 | 0.0003 −0.0200 0.0000 | 4.98 | 25.936 | 20 |
| 26 | F 65 | 0.0175 0.0096 0.0000 | 0.78 | 4.249 | 21 |
| 27 | F 65 | −0.0003 −0.0032 0.0197 | 0.78 | 6.913 | 21 |
| 28 | F 73 | 0.0003 −0.0200 0.0000 | 2.36 | 9.790 | 19 |
| 29 | F 73 | 0.0175 0.0096 0.0000 | 5.92 | 31.732 | 20 |
| 30 | F 73 | −0.0003 −0.0032 0.0197 | 1.10 | 4.435 | 21 |
| 31 | V 81 | 0.0003 −0.0200 0.0000 | 10.85 | 51.072 | 20 |
| 32 | V 81 | 0.0175 0.0096 0.0000 | 7.97 | 42.378 | 22 |
| 33 | V 81 | −0.0003 −0.0032 0.0197 | 8.67 | 44.089 | 22 |
| 34 | Cr 89 | 0.0003 −0.0200 0.0000 | 9.62 | 48.109 | 20 |
| 35 | Cr 89 | 0.0175 0.0096 0.0000 | 9.65 | 48.346 | 20 |
| 36 | Cr 89 | −0.0003 −0.0032 0.0197 | 9.92 | 49.524 | 19 |
| 37 | Ge 93 | 0.0003 −0.0200 0.0000 | 9.94 | 49.238 | 23 |
| 38 | Ge 93 | 0.0175 0.0096 0.0000 | 8.23 | 42.570 | 20 |
| 39 | Ge 93 | −0.0003 −0.0032 0.0197 | 6.19 | 31.618 | 22 |
| 40 | F 1 | −0.0003 0.0200 −0.0000 | 1.04 | 6.995 | 20 |
| 41 | F 1 | −0.0175 −0.0096 −0.0000 | 2.21 | 10.761 | 20 |
| 42 | F 1 | 0.0003 0.0032 −0.0197 | 1.94 | 11.380 | 20 |
| 43 | F 9 | −0.0003 0.0200 −0.0000 | 1.62 | 8.070 | 21 |
| 44 | F 9 | −0.0175 −0.0096 −0.0000 | 1.32 | 6.584 | 19 |
| 45 | F 9 | 0.0003 0.0032 −0.0197 | 2.42 | 10.436 | 20 |
| 46 | F 17 | −0.0003 0.0200 −0.0000 | 4.88 | 22.405 | 20 |
| 47 | F 17 | −0.0175 −0.0096 −0.0000 | 3.53 | 18.575 | 21 |
| 48 | F 17 | 0.0003 0.0032 −0.0197 | 2.19 | 10.745 | 20 |
| 49 | F 25 | −0.0003 0.0200 −0.0000 | 4.52 | 21.934 | 21 |
| 50 | F 25 | −0.0175 −0.0096 −0.0000 | 0.82 | 4.279 | 20 |
| 51 | F 25 | 0.0003 0.0032 −0.0197 | 1.66 | 7.705 | 19 |
| 52 | F 33 | −0.0003 0.0200 −0.0000 | 1.99 | 9.401 | 20 |
| 53 | F 33 | −0.0175 −0.0096 −0.0000 | 5.11 | 25.817 | 20 |
| 54 | F 33 | 0.0003 0.0032 −0.0197 | 0.94 | 5.035 | 20 |
| 55 | F 41 | −0.0003 0.0200 −0.0000 | 1.01 | 4.516 | 21 |
| 56 | F 41 | −0.0175 −0.0096 −0.0000 | 1.29 | 6.268 | 21 |
| 57 | F 41 | 0.0003 0.0032 −0.0197 | 4.55 | 21.744 | 21 |
| 58 | F 49 | −0.0003 0.0200 −0.0000 | 4.01 | 19.553 | 20 |
| 59 | F 49 | −0.0175 −0.0096 −0.0000 | 0.68 | 3.606 | 15 |
| 60 | F 49 | 0.0003 0.0032 −0.0197 | 2.49 | 14.787 | 21 |
| 61 | F 57 | −0.0003 0.0200 −0.0000 | 0.49 | 3.985 | 19 |
| 62 | F 57 | −0.0175 −0.0096 −0.0000 | 1.77 | 7.667 | 20 |
| 63 | F 57 | 0.0003 0.0032 −0.0197 | 4.30 | 21.011 | 19 |
| 64 | F 65 | −0.0003 0.0200 −0.0000 | 4.93 | 23.522 | 21 |
| 65 | F 65 | −0.0175 −0.0096 −0.0000 | 0.88 | 4.060 | 20 |
| 66 | F 65 | 0.0003 0.0032 −0.0197 | 1.99 | 7.064 | 22 |
| 67 | F 73 | −0.0003 0.0200 −0.0000 | 1.57 | 9.840 | 20 |
| 68 | F 73 | −0.0175 −0.0096 −0.0000 | 6.14 | 28.576 | 22 |
| 69 | F 73 | 0.0003 0.0032 −0.0197 | 0.72 | 4.645 | 20 |
| 70 | V 81 | −0.0003 0.0200 −0.0000 | 9.35 | 49.953 | 20 |
| 71 | V 81 | −0.0175 −0.0096 −0.0000 | 8.34 | 39.239 | 21 |
| 72 | V 81 | 0.0003 0.0032 −0.0197 | 8.81 | 43.324 | 21 |
| 73 | Cr 89 | −0.0003 0.0200 −0.0000 | 9.61 | 48.094 | 20 |
| 74 | Cr 89 | −0.0175 −0.0096 −0.0000 | 9.67 | 48.402 | 20 |
| 75 | Cr 89 | 0.0003 0.0032 −0.0197 | 9.90 | 49.606 | 21 |
| 76 | Ge 93 | −0.0003 0.0200 −0.0000 | 9.89 | 49.177 | 19 |
| 77 | Ge 93 | −0.0175 −0.0096 −0.0000 | 8.59 | 42.172 | 16 |
| 78 | Ge 93 | 0.0003 0.0032 −0.0197 | 6.19 | 32.049 | 20 |

## The run that the report quotes

```
DAV:  14    -0.725061889954E+03    0.19063E-02   -0.12353E-03 14840   0.297E-01    0.171E-01
DAV:  15    -0.725060282016E+03    0.16079E-02   -0.94861E-04 14688   0.374E-01    0.102E-01
DAV:  16    -0.725059762002E+03    0.52001E-03   -0.20173E-03 14600   0.326E-01    0.431E-02
DAV:  17    -0.725059780647E+03   -0.18645E-04   -0.90150E-04 13376   0.143E-01    0.393E-02
DAV:  18    -0.725059778248E+03    0.23991E-05   -0.17654E-04 12368   0.599E-02    0.434E-02
DAV:  19    -0.725059778902E+03   -0.65446E-06   -0.37639E-05 11560   0.281E-02    0.418E-02
DAV:  20    -0.725059778030E+03    0.87242E-06   -0.30547E-06  4664   0.215E-02
   1 F= -.72505978E+03 E0= -.72505978E+03  d E =-.473350E-24
```

```
  FREE ENERGIE OF THE ION-ELECTRON SYSTEM (eV)
  ---------------------------------------------------
  free  energy   TOTEN  =      -725.05977803 eV

  energy  without entropy=     -725.05977803  energy(sigma->0) =     -725.05977803
 POSITION                                       TOTAL-FORCE (eV/Angst)
 -----------------------------------------------------------------------------------
      3.34182      0.26538      1.60212        -0.020315      0.009752     -0.023789
      8.14752      0.27152      1.60809        -0.009604      0.024937     -0.020871
      3.42233     -4.95275      1.60764        -0.006638      0.019241     -0.018515
      8.22803     -4.94660      1.61361        -0.009175     -0.027045     -0.002514
      1.35353     -7.33243      9.96776         0.011370     -0.015457      0.019106
      6.15922     -7.32629      9.97374         0.013737     -0.015899      0.023293
      1.27302     -2.11431      9.96225         0.011683     -0.016132      0.025800
      6.07871     -2.10816      9.96822         0.007263     -0.016454      0.017485
      3.76044     -7.99796     10.86907         0.000747      0.002182      0.018245
      8.40511      2.44443     10.86401        -0.008834      0.005877      0.034667
      3.67993     -2.77983     10.86356        -0.009838      0.003992      0.025949
      8.48562     -2.77369     10.86953        -0.007098      0.005360      0.017357
      1.09593     -9.50534      0.71184         0.015605     -0.038158     -0.035291
      5.74061      0.93705      0.70679         0.002235     -0.000881     -0.021279
      1.01542     -4.28722      0.70633         0.004649      0.002869     -0.021595
      5.82112     -4.28108      0.71230         0.014903     -0.008219     -0.024668
      2.83501     -0.38765     10.92314        -0.004409     -0.022462      0.000504
      7.64070     -0.38151     10.92912        -0.001350     -0.017467     -0.001292
      2.91552     -5.60578     10.92866        -0.000506     -0.017396     -0.001694
      7.72121     -5.59964     10.93463        -0.003471     -0.035606      0.006583
      1.86034     -6.67940      0.64674         0.008241      0.031389     -0.006009
      6.66604     -6.67326      0.65272         0.008620      0.026062      0.005306
      1.77983     -1.46127      0.64122        -0.006566      0.020428      0.009614
      6.58553     -1.45513      0.64720        -0.003372      0.024238     -0.002147
      3.14387     -7.63160      6.22964         0.004723     -0.011599      0.008060
      7.78855      2.81079      6.22458         0.003505     -0.008769      0.004930
      3.06336     -2.41348      6.22412         0.000219     -0.005477      0.004447
      7.86906     -2.40733      6.23010         0.002062     -0.009068      0.007168
      1.71249     -9.87170      5.35128        -0.004586      0.008603     -0.007860
      6.35717      0.57069      5.34622        -0.005448      0.011985     -0.006500
      1.63198     -4.65358      5.34576        -0.003499      0.013733     -0.006193
      6.43768     -4.64743      5.35173        -0.001166      0.005802     -0.006703
      3.71789     -0.05889      6.27909        -0.000335     -0.006489     -0.004511
      8.52359     -0.05275      6.28506         0.004855     -0.003301     -0.000667
      3.79840     -5.27702      6.28461         0.008182     -0.001446      0.000087
      8.60410     -5.27088      6.29058         0.005493     -0.005471     -0.003481
      0.97745     -7.00816      5.29079         0.002611      0.008909      0.006066
      5.78315     -7.00202      5.29677        -0.001041      0.005618      0.001862
      0.89694     -1.79003      5.28528        -0.009207      0.002880     -0.001700
      5.70264     -1.78389      5.29125        -0.008688      0.003341      0.002319
      3.03839     -6.28671      4.19760         0.004949     -0.003247      0.006612
      7.84409     -6.28057      4.20358         0.011615     -0.005862     -0.009905
      2.95788     -1.06858      4.19208         0.004623     -0.004937     -0.002661
      7.76358     -1.06244      4.19806         0.000316     -0.003362      0.010762
      1.65696     -0.78034      7.37228        -0.004081      0.004936     -0.006162
      6.46266     -0.77420      7.37826        -0.006851      0.005752      0.000277
      1.73747     -5.99847      7.37780        -0.004462      0.006414      0.001001
      6.54317     -5.99233      7.38377        -0.003021      0.004802     -0.005228
      0.56948     -9.67134     10.00586         0.001679     -0.007631     -0.025325
      5.21415      0.77106     10.00080         0.002592     -0.008729     -0.022405
      0.48897     -4.45321     10.00035         0.000995     -0.005693     -0.022882
      5.29466     -4.44707     10.00632         0.000838     -0.007911     -0.023432
      4.28689     -7.83197      1.57505         0.000493      0.005649      0.023499
      8.93157      2.61043      1.56999        -0.007652      0.025491      0.016867
      4.20638     -2.61384      1.56954        -0.002521      0.009625      0.022190
      9.01208     -2.60770      1.57551         0.136675     -0.272699      0.188407
      0.75695     -8.60221      7.71620         0.005458      0.014940      0.007125
      5.56264     -8.59607      7.72218         0.004167      0.016044      0.009497
      0.67644     -3.38408      7.71069         0.003039      0.017344      0.011798
      5.48213     -3.37794      7.71666         0.002230      0.016102      0.010674
      3.93840      1.53516      3.85368        -0.001362     -0.018108     -0.011532
      8.74410      1.54130      3.85965        -0.004470     -0.011987     -0.008303
      4.01891     -3.68297      3.85920        -0.004006     -0.015321     -0.009571
      8.82461     -3.67683      3.86517         0.033472     -0.072904     -0.058163
      4.12225     -6.78383      8.72141         0.008504     -0.008053      0.032774
      8.92794     -6.77769      8.72738         0.007421     -0.007753      0.032854
      4.04174     -1.56571      8.71589         0.005857     -0.006129      0.031104
      8.84743     -1.55957      8.72187         0.006816     -0.006141      0.030584
      0.57310     -0.28322      2.84847         0.129804     -0.426411      0.067774
      5.37880     -0.27708      2.85445        -0.009116      0.007316     -0.032753
      0.65361     -5.50134      2.85399        -0.011717      0.031115     -0.036321
      5.45931     -5.49520      2.85997        -0.004905      0.004576     -0.032060
      3.25470     -9.19550      8.65525         0.007502      0.020097     -0.006907
      7.89938      1.24689      8.65019         0.009043      0.022139     -0.004996
      3.17419     -3.97738      8.64973         0.006442      0.021366     -0.006121
      7.97989     -3.97124      8.65571         0.005081      0.018843     -0.008214
      1.60167     -8.30780      2.92567        -0.196525     -0.187326     -0.058434
      6.24634      2.13459      2.92061        -0.005751     -0.019770      0.006690
      1.52116     -3.08967      2.92015        -0.000395     -0.011428      0.009831
      6.32685     -3.08353      2.92613        -0.013343     -0.025467      0.003606
      0.20175     -9.14565      2.43564        -0.119977      1.053766     -0.106052
      4.84612      1.31674      2.43056         0.004354      0.040104      0.014396
      0.12093     -3.90753      2.43010         0.006269     -0.031678      0.016341
      4.92663     -3.90139      2.43607         0.005152      0.039931      0.017504
      4.65493     -8.37765      9.14530        -0.010897     -0.031682     -0.010168
      9.29960      2.06474      9.14024        -0.003004     -0.040496     -0.023990
      4.57442     -3.15952      9.13979         0.003125     -0.034474     -0.011967
      9.38011     -3.15338      9.14576        -0.004915     -0.031585      0.001953
      2.30742     -0.92446      5.78218         0.016886      0.000945      0.021688
      7.11312     -0.91832      5.78816         0.011537     -0.006174     -0.013859
      2.38793     -6.14259      5.78770        -0.011805     -0.012620     -0.016751
      7.19363     -6.13645      5.79368        -0.015723      0.003043      0.018573
      2.40285      0.00307      0.00299         0.045500      0.010285     -0.026364
      7.20854      0.00921      0.00896        -0.005409     -0.020113      0.012221
      2.48336     -5.21505      0.00850         0.005630     -0.014492      0.003593
      7.28905     -5.20891      0.01448        -0.051715      0.005158     -0.051242
 -----------------------------------------------------------------------------------
    total drift:                                0.001237     -0.000892     -0.001318
```

## Frequencies at the wave vectors that the supercell holds, in THz

(−0.250, 0.500, 0.000): 1.51 1.69 1.77 1.87 2.01 2.21 2.29 2.38 2.55 2.57 2.74 2.95 3.26 3.35 3.51 3.65 4.10 4.36 4.43 4.93 5.17 5.26 5.42 5.56 5.68 5.74 5.83 6.04 6.50 6.71 6.90 7.52 8.03 8.30 8.48 8.64 8.75 9.28 9.42 9.52 10.15 10.23 10.27 10.43 10.45 10.96 11.07 11.12 11.19 11.20 11.27 12.03 13.51 15.06 15.29 15.71 17.86 17.91 20.44 20.82 21.00 21.07 22.10 22.42 22.45 23.08 23.29 23.61 23.69 24.03 24.52 25.01

(0.500, 0.000, 0.000): 1.54 1.70 1.74 1.95 2.11 2.28 2.30 2.50 2.50 2.78 2.83 2.90 3.28 3.48 3.70 3.82 4.18 4.55 4.64 4.71 5.08 5.11 5.20 5.29 5.61 5.73 5.81 5.99 6.30 6.85 7.13 7.40 7.96 8.27 8.49 8.88 8.97 9.37 9.48 9.55 10.10 10.15 10.28 10.36 10.48 10.95 11.11 11.16 11.23 11.35 11.40 12.10 14.29 14.68 15.61 15.67 17.84 18.00 20.55 20.73 20.73 21.12 21.52 22.16 22.79 22.93 23.21 23.40 23.70 24.11 24.53 24.79
